# Adsorption by DFT for S3: Si3SnGeO9

Its self-consistent runs, the preliminary ones and those for corrections included. Energies and band edges depend on the cutoff and k-points, and different programs and functionals share no zero. A gap that is reported also takes in k-points off these meshes
| Program | Functional | Cutoff (eV) | Cell | Å³/atom | k-points | Energy (eV) | Band edges on its mesh (eV) | Pressure (GPa) | Largest force (eV/Å) |
| --- | --- | --- | --- | --- | --- | --- | --- | --- | --- |
| Our DFT code | r2scan+rvv10 | 500 | Sn2Ge2Si6O18 | 14.248 | 16 | −34760.57658 | 4.2023 7.6793 | −0.364 | 0.1543 |
| Our DFT code | r2scan+rvv10 | 500 | Sn2Ge2Si6O18 | 14.208 | 16 | −34760.58067 | 4.2466 7.7329 | 0.003 | 0.0132 |
| Our DFT code | r2scan+rvv10 | 500 | Sn2Ge2Si6O18 | 14.208 | 58 | −34760.58066 | 4.2486 7.7328 | 0.003 | 0.0131 |
| Our DFT code | r2scan+rvv10 | 500 | Sn2O18Si6Ge2 | 35.435 | 6 | −34758.15373 | −2.6009 1.3111 | −0.104 | 0.3266 |
| Our DFT code | r2scan+rvv10 | 500 | Sn2O18Si6Ge2 | 35.435 | 6 | −34758.15680 | −2.5837 1.3025 | −0.104 | 0.3120 |
| Our DFT code | r2scan+rvv10 | 500 | Sn2O19Si6Ge2 | 34.213 | 4 | −35323.47270 | −2.3869 0.5334 | −0.111 | 0.3372 |
| Our DFT code | r2scan+rvv10 (spin) | 500 | Sn2O19Si6Ge2 | 34.213 | 4 | −35323.47270 | −2.3868 0.5334 | −0.111 | 0.3372 |
| Our DFT code | r2scan+rvv10 | 500 | Sn2O19Si6Ge2 | 34.213 | 4 | −35322.55200 | −1.7277 1.2068 | −0.161 | 0.3710 |
| Our DFT code | r2scan+rvv10 (spin) | 500 | Sn2O19Si6Ge2 | 34.213 | 4 | −35322.55200 | −1.7278 1.2068 | −0.161 | 0.3710 |
| Our DFT code | r2scan+rvv10 | 500 | Sn2O19Si6Ge2 | 34.213 | 4 | −35322.55342 | −1.7267 1.2111 | −0.176 | 0.3842 |
| Our DFT code | r2scan+rvv10 (spin) | 500 | Sn2O19Si6Ge2 | 34.213 | 4 | −35322.55342 | −1.7267 1.2111 | −0.176 | 0.3842 |
| Our DFT code | r2scan+rvv10 | 500 | Sn2O19Si6Ge2 | 34.213 | 4 | −35322.39262 | −2.1081 1.3344 | 0.001 | 0.8213 |
| Our DFT code | r2scan+rvv10 (spin) | 500 | Sn2O19Si6Ge2 | 34.213 | 4 | −35322.39262 | −2.1080 1.3345 | 0.001 | 0.8213 |
| Our DFT code | r2scan+rvv10 (spin) | 500 | Sn2O19Si6Ge2 | 34.213 | 4 | −35322.39262 | −2.1081 1.3344 | 0.001 | 0.8213 |
| Our DFT code | r2scan+rvv10 | 500 | Sn2O19Si6Ge2 | 34.213 | 6 | −35323.48002 | −2.4653 0.4162 | −0.120 | 0.3091 |
| Our DFT code | r2scan+rvv10 | 500 | Sn2O19Si6Ge2 | 34.213 | 6 | −35322.55601 | −1.7459 1.2394 | −0.140 | 0.3058 |
| Our DFT code | r2scan+rvv10 | 500 | Sn2O19Si6Ge2 | 34.213 | 6 | −35322.55578 | −1.7505 1.2432 | −0.152 | 0.3129 |
| Our DFT code | r2scan+rvv10 | 500 | Sn2O19Si6Ge2 | 34.213 | 14 | −35323.48020 | −2.4653 0.4161 | −0.120 | 0.3090 |
| Our DFT code | r2scan+rvv10 | 500 | Sn2O18Si6Ge2 | 35.435 | 14 | −34758.15691 | −2.5837 1.3024 | −0.104 | 0.3120 |
| Our DFT code | r2scan+rvv10 (spin) | 500 | O1 | 1950.000 | 1 | −562.78598 | −7.8104 −5.3758 | 0.000 | 0.0000 |
| Our DFT code | r2scan+rvv10 | 500 | Sn2O19Si6Ge2C1 | 33.072 | 4 | −35576.05477 | −2.4458 1.4490 | −0.121 | 0.3156 |
| Our DFT code | r2scan+rvv10 | 500 | Sn2O19Si6Ge2C1 | 33.072 | 6 | −35576.07740 | −2.3829 1.4841 | −0.111 | 0.3128 |
| Our DFT code | r2scan+rvv10 | 500 | Sn2O19Si6Ge2C1 | 33.072 | 14 | −35576.07753 | −2.3829 1.4841 | −0.111 | 0.3127 |
| Our DFT code | r2scan+rvv10 | 500 | O1H2 | 650.000 | 1 | −599.93122 | −7.5152 −0.2824 | −0.000 | 0.0027 |
| Our DFT code | r2scan+rvv10 | 500 | H2 | 975.000 | 1 | −31.80139 | −10.7587 0.1264 | 0.000 | 0.0089 |
| Our DFT code | r2scan+rvv10 | 500 | O1C1 | 975.000 | 1 | −817.71846 | −9.3263 −1.5222 | 0.000 | 0.0030 |
